# Searches of neighbouring compositions: BaZn3Au5

DFT here is VASP in r²SCAN+rVV10. “The potential” is a learned interatomic potential.

BaZn7Au6, as DFT relaxed it:
Ibam; a 8.591, b 8.956, c 12.820, α 90.0, β 90.0, γ 90.0
Ba 4b 0.000 0.500 0.750
Zn 16k 0.622 0.614 0.677
Zn 4c 0.000 0.000 0.000
Zn 8j 0.080 0.285 0.000
Au 16k 0.672 0.677 0.872
Au 8j 0.319 0.061 0.000
Ba has 24 neighbours at 3.53–3.80 Å; Zn has 12 neighbours at 2.59–3.80 Å; Au has 11 or 13 neighbours at 2.59–3.60 Å.

The relaxation of BaZn7Au6 on the coarser k-mesh, printed by the script:
step   energy/eV  volume/Å³  force/(eV/Å)  pressure/GPa  cycles
   1  -777.29151    492.169        0.1676         0.654      17
   2  -777.38482    492.258        0.0451         0.145      14
   3  -777.38769    493.203        0.0162        -0.006      17

VASP's OSZICAR for BaZn7Au6, on the final 6×5×5 k-mesh:
       N       E                     dE             d eps       ncg     rms          rms(c)
DAV:   1    -0.778707162908E+03   -0.77871E+03   -0.17099E+01 35016   0.116E+02    0.860E+00
DAV:   2    -0.777192499852E+03    0.15147E+01   -0.80414E+00 32304   0.107E+02    0.850E+00
DAV:   3    -0.777347153643E+03   -0.15465E+00   -0.27803E+00 38400   0.210E+01    0.970E+00
DAV:   4    -0.777441458197E+03   -0.94305E-01   -0.65897E-01 38416   0.720E+00    0.116E+01
DAV:   5    -0.777472472858E+03   -0.31015E-01   -0.52597E-01 34928   0.216E+01    0.186E+00
DAV:   6    -0.777381479037E+03    0.90994E-01   -0.27719E-01 36464   0.165E+01    0.219E+00
DAV:   7    -0.777382441702E+03   -0.96267E-03   -0.95225E-02 40640   0.361E+00    0.157E+00
DAV:   8    -0.777383016334E+03   -0.57463E-03   -0.12986E-02 37560   0.104E+00    0.137E+00
DAV:   9    -0.777377431285E+03    0.55850E-02   -0.12969E-02 25608   0.360E+00    0.101E+00
DAV:  10    -0.777376751444E+03    0.67984E-03   -0.15628E-02 40192   0.179E+00    0.257E-01
DAV:  11    -0.777376509682E+03    0.24176E-03   -0.26266E-03 38496   0.142E+00    0.223E-01
DAV:  12    -0.777376145155E+03    0.36453E-03   -0.60761E-04 36128   0.465E-01    0.116E-01
DAV:  13    -0.777376026828E+03    0.11833E-03   -0.53093E-04 28952   0.471E-01    0.960E-02
DAV:  14    -0.777375894511E+03    0.13232E-03   -0.47806E-04 27440   0.592E-01    0.410E-02
DAV:  15    -0.777375889269E+03    0.52415E-05   -0.30492E-04 24248   0.242E-01    0.219E-02
DAV:  16    -0.777375899168E+03   -0.98986E-05   -0.68939E-05 18536   0.139E-01    0.109E-02
DAV:  17    -0.777375911620E+03   -0.12452E-04   -0.30157E-05 18216   0.992E-02    0.665E-03
DAV:  18    -0.777375925149E+03   -0.13529E-04   -0.85394E-06 14416   0.682E-02    0.104E-02
DAV:  19    -0.777375907066E+03    0.18083E-04   -0.97404E-06 13856   0.769E-02    0.641E-03
DAV:  20    -0.777375905999E+03    0.10668E-05   -0.46881E-06 13696   0.226E-02
   1 F= -.77737591E+03 E0= -.77735266E+03  d E =-.464861E-01

BaZn8Au5, as DFT relaxed it:
Ima2; a 12.654, b 8.867, c 8.671, α 90.0, β 90.0, γ 90.0
Ba 4a 0.000 0.500 0.262
Zn 8c 0.929 0.615 0.639
Zn 8c 0.071 0.885 0.378
Zn 4b 0.750 0.434 0.063
Zn 4b 0.750 0.709 0.183
Zn 4b 0.750 0.291 0.333
Zn 4b 0.250 0.501 0.751
Au 4b 0.250 0.439 0.441
Au 8c 0.126 0.170 0.438
Au 8c 0.875 0.312 0.588
Ba has 24 neighbours at 3.53–3.73 Å; Zn has 12 neighbours at 2.57–3.73 Å; Au has 12 neighbours at 2.57–3.66 Å.

The relaxation of BaZn8Au5 on the coarser k-mesh, printed by the script:
step   energy/eV  volume/Å³  force/(eV/Å)  pressure/GPa  cycles
   1   -695.3327    486.864        0.1919         0.188      11
   2  -695.43306    486.116        0.0473         0.014      17
   3  -695.43602    486.428         0.008        -0.072      22

VASP's OSZICAR for BaZn8Au5, on the final 5×5×5 k-mesh:
       N       E                     dE             d eps       ncg     rms          rms(c)
DAV:   1    -0.695258224534E+03   -0.69526E+03   -0.61460E+00 22480   0.490E+01    0.783E+00
DAV:   2    -0.695101188940E+03    0.15704E+00   -0.14034E+00 21296   0.340E+01    0.694E+00
DAV:   3    -0.695140139688E+03   -0.38951E-01   -0.59555E-01 21272   0.677E+00    0.585E+00
DAV:   4    -0.695169374987E+03   -0.29235E-01   -0.27296E-01 19000   0.138E+01    0.161E+00
DAV:   5    -0.695132697065E+03    0.36678E-01   -0.82597E-02 19248   0.105E+01    0.809E-01
DAV:   6    -0.695133125757E+03   -0.42869E-03   -0.35817E-02 21288   0.160E+00    0.163E-01
DAV:   7    -0.695133383261E+03   -0.25750E-03   -0.36509E-03 20528   0.891E-01    0.189E-01
DAV:   8    -0.695133354181E+03    0.29081E-04   -0.39718E-04 18432   0.346E-01    0.178E-01
DAV:   9    -0.695133212839E+03    0.14134E-03   -0.14518E-04 17664   0.318E-01    0.164E-01
DAV:  10    -0.695133189546E+03    0.23294E-04   -0.16725E-04 19624   0.260E-01    0.288E-02
DAV:  11    -0.695133189071E+03    0.47416E-06   -0.39338E-05 10936   0.955E-02
   1 F= -.69513319E+03 E0= -.69510594E+03  d E =-.544976E-01

BaZn5Au5, as DFT relaxed it:
P21/m; a 7.135, b 5.291, c 11.571, α 90.0, β 107.9, γ 90.0
Ba 2e 0.630 0.250 0.779
Zn 4f 0.187 0.006 0.882
Zn 4f 0.801 0.999 0.495
Zn 2e 0.918 0.750 0.709
Au 2e 0.548 0.750 0.571
Au 2e 0.293 0.750 0.711
Au 2e 0.527 0.750 0.956
Au 2e 0.938 0.750 0.330
Au 2e 0.917 0.750 0.942
Ba has 23 neighbours at 3.49–3.99 Å; Zn has 11 or 12 neighbours at 2.59–4.07 Å; Au has 11 or 12 neighbours at 2.60–3.86 Å.

The relaxation of BaZn5Au5 on the coarser k-mesh, printed by the script:
step   energy/eV  volume/Å³  force/(eV/Å)  pressure/GPa  cycles
   1  -643.34944    413.093         0.133         0.458      19
   2  -643.37723    414.462        0.0241         0.217      15
   3    -643.379    415.521        0.0103         0.024      18

VASP's OSZICAR for BaZn5Au5, on the final 6×5×3 k-mesh:
       N       E                     dE             d eps       ncg     rms          rms(c)
DAV:   1    -0.643900220405E+03   -0.64390E+03   -0.75197E+00 20360   0.573E+01    0.570E+00
DAV:   2    -0.643272481163E+03    0.62774E+00   -0.30189E+00 20016   0.533E+01    0.740E+00
DAV:   3    -0.643373286119E+03   -0.10080E+00   -0.11769E+00 22328   0.118E+01    0.791E+00
DAV:   4    -0.643396663034E+03   -0.23377E-01   -0.13051E-01 19888   0.317E+00    0.933E+00
DAV:   5    -0.643393772120E+03    0.28909E-02   -0.23793E-01 17944   0.148E+01    0.178E+00
DAV:   6    -0.643370535304E+03    0.23237E-01   -0.10270E-01 20096   0.121E+01    0.135E+00
DAV:   7    -0.643370806483E+03   -0.27118E-03   -0.18005E-02 22160   0.161E+00    0.118E+00
DAV:   8    -0.643370118815E+03    0.68767E-03   -0.22133E-03 20840   0.628E-01    0.956E-01
DAV:   9    -0.643368689832E+03    0.14290E-02   -0.41031E-03 19912   0.212E+00    0.441E-01
DAV:  10    -0.643368679237E+03    0.10594E-04   -0.17331E-03 23624   0.622E-01    0.195E-01
DAV:  11    -0.643368724788E+03   -0.45550E-04   -0.24663E-04 17416   0.325E-01    0.180E-01
DAV:  12    -0.643368704182E+03    0.20606E-04   -0.16374E-04 16912   0.306E-01    0.656E-02
DAV:  13    -0.643368719198E+03   -0.15016E-04   -0.35762E-05 11848   0.102E-01    0.935E-03
DAV:  14    -0.643368724377E+03   -0.51793E-05   -0.13500E-05  8192   0.680E-02
   1 F= -.64336872E+03 E0= -.64335097E+03  d E =-.355068E-01

BaZn5Au8, as DFT relaxed it:
C2/c; a 15.657, b 8.792, c 9.115, α 90.0, β 125.5, γ 90.0
Ba 4e 0.000 0.228 0.750
Zn 8f 0.248 0.175 0.781
Zn 8f 0.076 0.364 0.224
Zn 4d 0.750 0.750 0.500
Au 8f 0.611 0.049 0.042
Au 8f 0.361 0.412 0.796
Au 8f 0.925 0.138 0.051
Au 8f 0.264 0.922 0.566
Ba has 24 neighbours at 3.49–3.94 Å; Zn has 11 or 12 neighbours at 2.60–3.94 Å; Au has 12 neighbours at 2.60–3.78 Å.

The relaxation of BaZn5Au8 on the coarser k-mesh, printed by the script:
step   energy/eV  volume/Å³  force/(eV/Å)  pressure/GPa  cycles
   1  -940.35557    505.158        0.1591         1.357      13
   2   -940.4835    510.004        0.0639         0.194      14
   3  -940.49939     510.76         0.029          0.03      16

VASP's OSZICAR for BaZn5Au8, on the final 5×5×5 k-mesh:
       N       E                     dE             d eps       ncg     rms          rms(c)
DAV:   1    -0.940928398111E+03   -0.94093E+03   -0.96208E+00 33600   0.168E+01    0.110E+01
DAV:   2    -0.940539472848E+03    0.38893E+00   -0.15767E+00 34312   0.163E+01    0.100E+01
DAV:   3    -0.940538056658E+03    0.14162E-02   -0.40108E-01 35456   0.905E+00    0.537E+00
DAV:   4    -0.940541315826E+03   -0.32592E-02   -0.11863E-01 30288   0.917E+00    0.417E-01
DAV:   5    -0.940538458731E+03    0.28571E-02   -0.27980E-02 33016   0.546E+00    0.152E-01
DAV:   6    -0.940539713194E+03   -0.12545E-02   -0.12412E-02 35432   0.776E-01    0.192E-01
DAV:   7    -0.940539771199E+03   -0.58005E-04   -0.68958E-04 29312   0.193E-01    0.180E-01
DAV:   8    -0.940539780730E+03   -0.95312E-05   -0.23421E-04 22776   0.524E-01    0.130E-01
DAV:   9    -0.940539833487E+03   -0.52757E-04   -0.32915E-04 29680   0.398E-01    0.698E-02
DAV:  10    -0.940539743394E+03    0.90093E-04   -0.22509E-04 22840   0.473E-01    0.388E-02
DAV:  11    -0.940539732666E+03    0.10728E-04   -0.48617E-05 17800   0.174E-01    0.250E-02
DAV:  12    -0.940539730937E+03    0.17290E-05   -0.20161E-05 15480   0.475E-02
   1 F= -.94053973E+03 E0= -.94051951E+03  d E =-.404320E-01

The lowest states of the two searches for BaZn5Au8, in the potential:
group  atoms  Å³/atom  meV/atom
C2/c      28    18.04       0.0
P1        28    18.04       3.6
P1        28    18.06       4.4
P1        28    18.07       7.2
P1        28    18.08       7.7
C2/c      28    18.05       8.1
P1        28    18.10       8.4
P1        28    18.10       8.7
P1        28    18.08       9.0
P1        28    18.10      12.3
P1        28    18.10      12.5
P1        28    18.17      12.5

The lowest of them:
C2/c; a 15.649, b 8.697, c 9.135, α 90.0, β 125.6, γ 90.0
Ba 4e 0.000 0.766 0.750
Zn 8f 0.756 0.822 0.295
Zn 8f 0.929 0.630 0.071
Zn 4c 0.750 0.750 0.000
Au 8f 0.380 0.945 0.808
Au 8f 0.637 0.589 0.073
Au 8f 0.074 0.866 0.204
Au 8f 0.740 0.069 0.046
Ba has 24 neighbours at 3.51–3.87 Å; Zn has 12 neighbours at 2.60–3.87 Å; Au has 12 neighbours at 2.60–3.79 Å.

The lowest states of the two searches for BaZn7Au6, in the potential:
group  atoms  Å³/atom  meV/atom
Ibam      28    17.58       0.0
Ibam      28    17.58       0.0
R-3c      28    17.53       8.5
R-3c      28    17.53       8.5
Cm        28    17.64       9.8
Cm        28    17.63      10.2
P1        28    17.62      11.6
P1        28    17.62      12.2
P1        28    17.62      12.2
P1        28    17.60      12.4
P1        28    17.62      13.1
P1        28    17.59      16.8

The lowest of them:
Ibam; a 8.600, b 8.964, c 12.769, α 90.0, β 90.0, γ 90.0
Ba 4b 0.000 0.500 0.750
Zn 16k 0.626 0.617 0.679
Zn 4c 0.000 0.000 0.000
Zn 8j 0.074 0.296 0.000
Au 16k 0.670 0.675 0.874
Au 8j 0.309 0.064 0.000
Ba has 24 neighbours at 3.51–3.74 Å; Zn has 11 or 12 neighbours at 2.58–3.74 Å; Au has 12 neighbours at 2.58–3.64 Å.

The lowest states of the two searches for BaZn8Au5, in the potential:
group  atoms  Å³/atom  meV/atom
Ima2      28    17.39       0.0
Fmm2      28    17.41       2.5
P1        28    17.40       7.4
P1        28    17.41       9.9
P1        28    17.43      10.1
P1        28    17.43      11.6
P1        28    17.41      12.1
P1        28    17.42      13.6
P1        28    17.39      14.3
Cc        28    17.39      15.3
C2        28    17.42      16.2
P1        28    17.40      16.7

The lowest of them:
Ima2; a 12.639, b 8.885, c 8.671, α 90.0, β 90.0, γ 90.0
Ba 4a 0.000 0.500 0.739
Zn 8c 0.071 0.620 0.367
Zn 8c 0.930 0.881 0.619
Zn 4b 0.250 0.435 0.936
Zn 4b 0.250 0.705 0.813
Zn 4b 0.250 0.296 0.669
Zn 4b 0.750 0.502 0.249
Au 4b 0.750 0.437 0.553
Au 8c 0.871 0.167 0.566
Au 8c 0.127 0.316 0.411
Ba has 24 neighbours at 3.51–3.70 Å; Zn has 11 or 12 neighbours at 2.57–3.70 Å; Au has 12 neighbours at 2.57–3.69 Å.

The lowest states of the two searches for Ba3Zn10Au11, in the potential:
group  atoms  Å³/atom  meV/atom
P1        24    19.74       0.0
P1        24    19.98       0.2
P1        48    19.73       2.7
P1        24    19.94       2.9
P1        48    19.86       3.7
P1        24    19.85       4.3
P1        24    19.65       7.9
P1        24    19.58       9.0
P1        48    19.66      11.3
P1        24    19.73      12.9
P1        48    19.68      14.0
P1        48    19.62      14.1

The lowest of them:
P1; a 5.294, b 6.867, c 13.175, α 83.8, β 84.1, γ 89.8
Ba 0.982 0.589 0.143
Ba 0.572 0.171 0.792
Ba 0.532 0.040 0.459
Zn 0.747 0.119 0.083
Zn 0.242 0.121 0.076
Zn 0.453 0.872 0.228
Zn 0.069 0.349 0.377
Zn 0.982 0.836 0.569
Zn 0.790 0.515 0.524
Zn 0.310 0.539 0.536
Zn 0.787 0.669 0.862
Zn 0.304 0.662 0.869
Zn 0.069 0.497 0.719
Au 0.573 0.556 0.353
Au 0.080 0.749 0.380
Au 0.040 0.213 0.589
Au 0.955 0.077 0.255
Au 0.515 0.427 0.007
Au 0.450 0.276 0.230
Au 0.511 0.826 0.021
Au 0.116 0.911 0.735
Au 0.031 0.348 0.922
Au 0.024 0.943 0.942
Au 0.568 0.666 0.684
Ba has 14 to 18 neighbours at 3.16–4.60 Å; Zn has 8 to 12 neighbours at 2.47–4.02 Å; Au has 7 to 11 neighbours at 2.47–3.89 Å.

The lowest states of the two searches for Ba2Zn6Au7, in the potential:
group  atoms  Å³/atom  meV/atom
C2/m      15    20.02       0.0
P-1       45    20.02       0.9
Cm        15    19.90       6.4
P1        45    20.06       7.4
P1        30    20.13       7.6
P1        45    20.06       8.9
P1        45    20.00       9.4
P1        45    19.98      10.2
P1        30    20.09      11.2
P1        30    20.10      11.5
P1        45    20.01      12.0
P1        30    20.01      12.3

The lowest of them:
C2/m; a 13.766, b 4.527, c 11.163, α 90.0, β 120.3, γ 90.0
Ba 4i 0.924 0.000 0.281
Zn 4i 0.693 0.500 0.268
Zn 4i 0.613 0.000 0.005
Zn 4i 0.222 0.000 0.542
Au 4i 0.729 0.500 0.060
Au 4i 0.084 0.500 0.223
Au 2a 0.000 0.000 0.000
Au 4i 0.894 0.500 0.492
Ba has 18 neighbours at 3.29–4.53 Å; Zn has 10 or 11 neighbours at 2.60–3.85 Å; Au has 10 or 14 neighbours at 2.60–3.77 Å.

The lowest states of the two searches for Ba2Zn6Au9, in the potential:
group  atoms  Å³/atom  meV/atom
P1        34    19.60       0.0
Cm        17    19.79       1.0
Cm        17    19.67       4.2
P1        34    19.69       5.0
P1        34    19.60       5.4
P1        34    19.70       5.5
Pmc21     34    19.16      10.2
Pm        34    19.17      12.0
Pm        34    19.21      12.0
Pm        34    19.23      14.0
Pmma      34    19.19      14.2
P1        17    19.22      16.0

The lowest of them:
P1; a 8.744, b 8.799, c 9.029, α 100.4, β 102.2, γ 91.5
Ba 0.954 0.969 0.669
Ba 0.963 0.492 0.136
Ba 0.471 0.984 0.210
Ba 0.442 0.484 0.586
Zn 0.808 0.346 0.785
Zn 0.344 0.879 0.553
Zn 0.813 0.563 0.483
Zn 0.882 0.110 0.281
Zn 0.079 0.583 0.748
Zn 0.190 0.219 0.319
Zn 0.857 0.880 0.042
Zn 0.328 0.569 0.981
Zn 0.340 0.117 0.877
Zn 0.602 0.876 0.803
Zn 0.571 0.585 0.237
Zn 0.564 0.122 0.678
Au 0.108 0.670 0.494
Au 0.123 0.324 0.836
Au 0.800 0.803 0.298
Au 0.723 0.217 0.504
Au 0.261 0.157 0.590
Au 0.802 0.649 0.779
Au 0.026 0.353 0.505
Au 0.613 0.790 0.510
Au 0.106 0.917 0.317
Au 0.610 0.679 0.987
Au 0.344 0.347 0.155
Au 0.679 0.319 0.237
Au 0.317 0.806 0.816
Au 0.094 0.110 0.030
Au 0.756 0.133 0.968
Au 0.306 0.672 0.283
Au 0.549 0.359 0.930
Au 0.122 0.785 0.009
Ba has 16 or 17 neighbours at 3.18–3.86 Å; Zn has 9 to 12 neighbours at 2.53–4.04 Å; Au has 8 to 13 neighbours at 2.53–4.01 Å.

The lowest states of the two searches for BaZn5Au5, in the potential:
group  atoms  Å³/atom  meV/atom
P21/m     22    18.78       0.0
P1        22    18.65      28.2
P21/m     22    18.67      31.9
P-1       22    18.66      36.7
Pm        22    18.66      37.8
P1        22    18.61      38.3
P1        22    18.39      46.9
P-1       44    18.20      48.0
P-1       22    18.13      50.0
P1        22    18.21      50.1
P1        22    18.42      50.2
P1        22    18.23      55.8

The lowest of them:
P21/m; a 7.065, b 5.325, c 11.530, α 90.0, β 107.7, γ 90.0
Ba 2e 0.629 0.750 0.780
Zn 4f 0.187 0.506 0.882
Zn 4f 0.802 0.500 0.494
Zn 2e 0.913 0.250 0.710
Au 2e 0.546 0.250 0.569
Au 2e 0.295 0.250 0.712
Au 2e 0.527 0.250 0.956
Au 2e 0.935 0.250 0.329
Au 2e 0.917 0.250 0.944
Ba has 23 neighbours at 3.49–3.97 Å; Zn has 11 or 12 neighbours at 2.59–4.07 Å; Au has 11 or 12 neighbours at 2.60–3.84 Å.

The lowest states of the two searches for BaZn3Au3, in the potential:
group   atoms  Å³/atom  meV/atom
Pmn21      14    19.64       0.0
Ama2       14    20.14       2.3
Ama2       14    20.14       2.3
C2/c       28    20.09       3.9
C2/c       28    20.09       3.9
P4/nmm     14    20.06       4.4
P4/nmm     14    20.06       4.4
Cmcm       28    20.09       4.4
Cmcm       28    20.09       4.4
Ima2       14    20.13       4.7
Ima2       14    20.13       4.7
Pmn21      14    19.47       8.4

The lowest of them:
Pmn21; a 4.199, b 8.335, c 7.857, α 90.0, β 90.0, γ 90.0
Ba 2a 0.000 0.249 0.796
Zn 2a 0.500 0.610 0.704
Zn 2a 0.000 0.090 0.367
Zn 2a 0.500 0.344 0.437
Au 2a 0.000 0.836 0.654
Au 2a 0.500 0.478 0.012
Au 2a 0.500 0.047 0.558
Ba has 18 neighbours at 3.19–4.20 Å; Zn has 9 to 11 neighbours at 2.60–3.74 Å; Au has 9 or 13 neighbours at 2.60–3.62 Å.
